# Searches of neighbouring compositions: Ca9Ge4Kr5O27

DFT here is VASP in r²SCAN+rVV10. “The potential” is a learned interatomic potential.

KrO2, as DFT relaxed it:
P1; a 5.310, b 5.750, c 15.418, α 94.8, β 99.9, γ 90.0
Kr 0.663 0.776 0.492
Kr 0.167 0.276 0.492
Kr 0.253 0.816 0.681
Kr 0.764 0.316 0.681
Kr 0.576 0.235 0.304
Kr 0.065 0.735 0.304
O 0.802 0.810 0.832
O 0.027 0.242 0.153
O 0.525 0.561 0.119
O 0.304 0.492 0.867
O 0.964 0.616 0.010
O 0.865 0.435 0.975
O 0.384 0.117 0.010
O 0.449 0.936 0.975
O 0.901 0.991 0.867
O 0.930 0.060 0.118
O 0.462 0.743 0.153
O 0.365 0.310 0.832
O–O contacts of 1.21 Å.

The relaxation of KrO2 on the coarser k-mesh, printed by the script:
step   energy/eV  volume/Å³  force/(eV/Å)  pressure/GPa  cycles
   1  -143.38978    477.272        0.1522        -0.029      22
   2  -143.39197    467.786        0.1784         0.067      11
   3  -143.40029     464.43        0.0574        -0.007      12
   4  -143.40321    462.602        0.0667        -0.057      12
   5  -143.40507    463.001        0.1125        -0.098      13
   6  -143.40751    463.215         0.171        -0.149      12
   7  -143.41005    462.635        0.1791        -0.156      11
   8   -143.4133    465.182        0.1068        -0.119      12
   9  -143.41553    464.557        0.2126        -0.139      11
  10  -143.41813    462.654        0.1574         0.059      12
  11  -143.41497     461.24        0.5742        -0.339      12
  12  -143.42065    462.238        0.1222         0.001      13
  13  -143.42118    461.874        0.1948        -0.147      12
  14  -143.42194    461.998        0.1292        -0.058      11
  15  -143.42191    462.572        0.1723         -0.03      10
  16  -143.42267    462.658         0.087        -0.067       9
  17  -143.42289    463.345        0.1663         -0.09       9
  18  -143.42314    463.723        0.0884         -0.08      10
  19  -143.42356    462.785          0.12         -0.07      11
  20  -143.42404    462.058        0.1038        -0.023       9
  21   -143.4245    462.602        0.1683        -0.037      10
  22   -143.4249    463.742        0.1175        -0.093       9
  23  -143.42404    463.715        0.2134         0.055      11
  24  -143.42496    462.803        0.0752        -0.046      10
  25  -143.42482    462.775        0.1853        -0.016       9
  26  -143.42521    463.486        0.0691        -0.036      10
  27  -143.42525    463.124        0.1031        -0.065       9
  28  -143.42528    463.195        0.0312        -0.037      10
  29  -143.42528    463.069        0.0276        -0.044      10
  30  -143.42543     462.81        0.0206        -0.047      10
  31  -143.42556    461.808        0.0418        -0.036       9
  32  -143.42559    462.362        0.0234        -0.037      11
  33  -143.42567    462.296        0.0219        -0.042      10
  34  -143.42551    461.217        0.0381        -0.016      12
  35  -143.42566    462.069        0.0173        -0.054       9

VASP's OSZICAR for KrO2, on the final 4×5×2 k-mesh:
       N       E                     dE             d eps       ncg     rms          rms(c)
DAV:   1     0.119069701929E+04    0.11907E+04   -0.58053E+04  7304   0.146E+03
DAV:   2    -0.107178060863E+02   -0.12014E+04   -0.11446E+04 12256   0.641E+02
DAV:   3    -0.172795799580E+03   -0.16208E+03   -0.15493E+03  9968   0.193E+02
DAV:   4    -0.180171299874E+03   -0.73755E+01   -0.73483E+01 11272   0.678E+01
DAV:   5    -0.180352700169E+03   -0.18140E+00   -0.18100E+00 10584   0.747E+00
DAV:   6    -0.180366342694E+03   -0.13643E-01   -0.13631E-01 11680   0.251E+00    0.149E+01
DAV:   7    -0.142898279877E+03    0.37468E+02   -0.77944E+00 10552   0.202E+01    0.101E+01
DAV:   8    -0.143406653307E+03   -0.50837E+00   -0.27872E+00 10928   0.942E+00    0.429E+00
DAV:   9    -0.143349831220E+03    0.56822E-01   -0.36448E-01 10984   0.343E+00    0.253E+00
DAV:  10    -0.143418860599E+03   -0.69029E-01   -0.21026E-01  9936   0.272E+00    0.816E-01
DAV:  11    -0.143427142471E+03   -0.82819E-02   -0.19350E-02 10584   0.727E-01    0.423E-01
DAV:  12    -0.143425719702E+03    0.14228E-02   -0.38510E-03 11496   0.392E-01    0.215E-01
DAV:  13    -0.143425912145E+03   -0.19244E-03   -0.16998E-03 10840   0.258E-01    0.448E-02
DAV:  14    -0.143425907901E+03    0.42443E-05   -0.22024E-04 11216   0.850E-02    0.271E-02
DAV:  15    -0.143425765581E+03    0.14232E-03   -0.15096E-04 11152   0.745E-02    0.186E-02
DAV:  16    -0.143425643536E+03    0.12204E-03   -0.82472E-05 10200   0.571E-02    0.176E-02
DAV:  17    -0.143425577754E+03    0.65783E-04   -0.80671E-05 10624   0.621E-02    0.170E-02
DAV:  18    -0.143425591386E+03   -0.13632E-04   -0.66729E-05 10760   0.472E-02    0.109E-02
DAV:  19    -0.143425593577E+03   -0.21906E-05   -0.44691E-06  6144   0.156E-02
   1 F= -.14342559E+03 E0= -.14342559E+03  d E =-.985032E-25  mag=    12.0000

Ca3GeO6, as DFT relaxed it:
P21/m; a 4.700, b 7.316, c 7.405, α 90.0, β 90.7, γ 90.0
Ca 4f 0.751 0.489 0.339
Ca 2e 0.762 0.250 0.840
Ge 2e 0.311 0.250 0.129
O 2e 0.414 0.750 0.462
O 2e 0.307 0.750 0.859
O 2e 0.907 0.250 0.534
O 4f 0.226 0.452 0.242
O 2e 0.252 0.250 0.889
Ca has 7 or 8 O at 2.26–2.66 Å; Ge has 4 O at 1.75–1.79 Å; O–O contacts of 1.51 Å.

The relaxation of Ca3GeO6 on the coarser k-mesh, printed by the script:
step   energy/eV  volume/Å³  force/(eV/Å)  pressure/GPa  cycles
   1  -218.84822    256.719        0.3783         0.089      12
   2  -218.87747    254.584         0.044         0.015      12
   3  -218.87788    254.597        0.0066         0.076      11

VASP's OSZICAR for Ca3GeO6, on the final 5×3×3 k-mesh:
       N       E                     dE             d eps       ncg     rms          rms(c)
DAV:   1    -0.218855812685E+03   -0.21886E+03   -0.46043E+00  4976   0.182E+01    0.288E+00
DAV:   2    -0.218874788374E+03   -0.18976E-01   -0.47549E-01  6776   0.688E+00    0.419E+00
DAV:   3    -0.218878365191E+03   -0.35768E-02   -0.20715E-02  5568   0.102E+00    0.432E+00
DAV:   4    -0.218885751177E+03   -0.73860E-02   -0.18257E-02  6000   0.106E+00    0.179E+00
DAV:   5    -0.218881288075E+03    0.44631E-02   -0.10482E-02  5976   0.723E-01    0.123E+00
DAV:   6    -0.218879635876E+03    0.16522E-02   -0.44318E-03  6040   0.484E-01    0.943E-01
DAV:   7    -0.218878751676E+03    0.88420E-03   -0.13699E-03  6712   0.276E-01    0.757E-01
DAV:   8    -0.218878478772E+03    0.27290E-03   -0.24059E-04  5952   0.127E-01    0.560E-01
DAV:   9    -0.218877970374E+03    0.50840E-03   -0.24308E-03  5968   0.393E-01    0.112E-01
DAV:  10    -0.218878009557E+03   -0.39182E-04   -0.35823E-04  5448   0.150E-01    0.168E-01
DAV:  11    -0.218878010461E+03   -0.90472E-06   -0.12247E-05  3272   0.268E-02
   1 F= -.21887801E+03 E0= -.21887801E+03  d E =-.283571E-12

CaO6, as DFT relaxed it:
P1; a 3.240, b 3.240, c 18.972, α 92.5, β 92.9, γ 90.0
Ca 0.794 0.476 0.752
Ca 0.245 0.933 0.581
O 0.196 0.899 0.433
O 0.731 0.422 0.538
O 0.344 0.726 0.382
O 0.756 0.442 0.618
O 0.808 0.203 0.272
O 0.112 0.777 0.111
O 0.241 0.911 0.058
O 0.646 0.338 0.219
O 0.695 0.370 0.950
O 0.307 0.988 0.795
O 0.842 0.519 0.900
O 0.282 0.967 0.715
Ca has 10 O at 2.39–2.80 Å; O–O contacts of 1.21–1.51 Å.

The relaxation of CaO6 on the coarser k-mesh, printed by the script:
step   energy/eV  volume/Å³  force/(eV/Å)  pressure/GPa  cycles
   1  -105.63208    215.931        0.2806        -0.506      29
   2  -105.64563    211.631        0.3008        -0.139      15
   3  -105.66877    207.366        0.2742         0.107      15
   4  -105.68332     203.74        0.1228         0.178      15
   5  -105.68971    204.417        0.1877        -0.153      12
   6   -105.6952    203.499         0.302        -0.363      14
   7  -105.69947    199.755        0.5456        -0.595      16
   8  -105.70328    200.344        0.0882        -0.186      12
   9   -105.7058    200.913        0.1822        -0.303      16
  10  -105.70764    199.887        0.1809        -0.233      11
  11  -105.70865     199.13        0.2543        -0.194      12
  12   -105.7091    199.077        0.1101         0.032      12
  13  -105.70956    198.883        0.1131        -0.034      11
  14   -105.7096    198.367        0.1007         -0.11      12
  15  -105.70986    198.434        0.0937        -0.115      12
  16     -105.71    198.489        0.0763        -0.023      11
  17  -105.71023    198.492        0.1143         -0.01      12
  18  -105.71055    198.676          0.07        -0.073      12
  19   -105.7107    198.967        0.0252        -0.105      12
  20  -105.71081    198.752        0.0192         -0.09      12

VASP's OSZICAR for CaO6, on the final 7×7×2 k-mesh:
       N       E                     dE             d eps       ncg     rms          rms(c)
DAV:   1     0.159201928880E+04    0.15920E+04   -0.46376E+04 13000   0.162E+03
DAV:   2     0.886702467501E+02   -0.15033E+04   -0.14402E+04 17960   0.815E+02
DAV:   3    -0.142888208286E+03   -0.23156E+03   -0.21808E+03 21752   0.302E+02
DAV:   4    -0.160078490855E+03   -0.17190E+02   -0.15783E+02 22072   0.101E+02
DAV:   5    -0.161109940544E+03   -0.10314E+01   -0.99524E+00 21071   0.198E+01
DAV:   6    -0.161200667198E+03   -0.90727E-01   -0.90014E-01 22928   0.613E+00    0.349E+01
DAV:   7    -0.108229913705E+03    0.52971E+02   -0.56207E+01 21104   0.474E+01    0.342E+01
DAV:   8    -0.103484810029E+03    0.47451E+01   -0.61619E+01 20428   0.218E+01    0.193E+01
DAV:   9    -0.104287772630E+03   -0.80296E+00   -0.41281E+00 19226   0.976E+00    0.180E+01
DAV:  10    -0.105164419936E+03   -0.87665E+00   -0.75865E-01 20428   0.528E+00    0.155E+01
DAV:  11    -0.101641580307E+03    0.35228E+01   -0.18903E+01 18430   0.258E+01    0.112E+01
DAV:  12    -0.104738063315E+03   -0.30965E+01   -0.32958E+00 19012   0.116E+01    0.672E+00
DAV:  13    -0.105695163358E+03   -0.95710E+00   -0.35591E+00 19039   0.925E+00    0.169E+00
DAV:  14    -0.105712779542E+03   -0.17616E-01   -0.18994E-01 20815   0.349E+00    0.126E+00
DAV:  15    -0.105734350302E+03   -0.21571E-01   -0.75256E-02 19608   0.193E+00    0.371E-01
DAV:  16    -0.105730275184E+03    0.40751E-02   -0.90056E-03 21991   0.816E-01    0.300E-01
DAV:  17    -0.105725714825E+03    0.45604E-02   -0.43377E-03 20416   0.481E-01    0.216E-01
DAV:  18    -0.105722950309E+03    0.27645E-02   -0.13380E-03 22670   0.291E-01    0.168E-01
DAV:  19    -0.105717727199E+03    0.52231E-02   -0.36671E-03 20592   0.494E-01    0.134E-01
DAV:  20    -0.105716314806E+03    0.14124E-02   -0.12331E-03 22730   0.281E-01    0.102E-01
DAV:  21    -0.105714970860E+03    0.13439E-02   -0.33289E-04 21472   0.195E-01    0.858E-02
DAV:  22    -0.105713194500E+03    0.17764E-02   -0.70319E-04 21713   0.309E-01    0.614E-02
DAV:  23    -0.105711661494E+03    0.15330E-02   -0.10728E-03 21584   0.399E-01    0.450E-02
DAV:  24    -0.105711272988E+03    0.38851E-03   -0.97619E-04 21463   0.248E-01    0.283E-02
DAV:  25    -0.105711067367E+03    0.20562E-03   -0.18361E-04 21432   0.168E-01    0.214E-02
DAV:  26    -0.105710976629E+03    0.90738E-04   -0.22784E-04 21456   0.226E-01    0.146E-02
DAV:  27    -0.105711007776E+03   -0.31147E-04   -0.27009E-04 18216   0.122E-01    0.103E-02
DAV:  28    -0.105711010064E+03   -0.22880E-05   -0.61212E-06 13960   0.480E-02
   1 F= -.10571101E+03 E0= -.10571101E+03  d E =-.231552E-25  mag=     8.0009

Ca5Ge2O10, as DFT relaxed it:
P-1; a 5.878, b 6.007, c 6.865, α 106.2, β 96.2, γ 100.9
Ca 1c 0.000 0.500 0.000
Ca 2i 0.114 0.791 0.600
Ca 2i 0.641 0.833 0.841
Ge 2i 0.418 0.295 0.680
O 2i 0.973 0.119 0.035
O 2i 0.411 0.097 0.826
O 2i 0.238 0.102 0.449
O 2i 0.267 0.525 0.766
O 2i 0.713 0.434 0.683
Ca has 6 or 7 O at 2.27–2.54 Å; Ge has 4 O at 1.75–1.78 Å; O–O contacts of 1.49 Å.

The relaxation of Ca5Ge2O10 on the coarser k-mesh, printed by the script:
step   energy/eV  volume/Å³  force/(eV/Å)  pressure/GPa  cycles
   1  -188.69463    226.689        0.3935         0.325      10
   2  -188.71674    225.059        0.0283        -0.037      11
   3  -188.71719    225.277        0.0179        -0.007      12

VASP's OSZICAR for Ca5Ge2O10, on the final 4×4×4 k-mesh:
       N       E                     dE             d eps       ncg     rms          rms(c)
DAV:   1    -0.188703879916E+03   -0.18870E+03   -0.40691E+00  9256   0.197E+01    0.227E+00
DAV:   2    -0.188717383740E+03   -0.13504E-01   -0.41884E-01 12792   0.602E+00    0.265E+00
DAV:   3    -0.188718472450E+03   -0.10887E-02   -0.18174E-02 10464   0.116E+00    0.205E+00
DAV:   4    -0.188717394696E+03    0.10778E-02   -0.12958E-02 11952   0.891E-01    0.948E-01
DAV:   5    -0.188717423282E+03   -0.28587E-04   -0.33003E-03 11152   0.478E-01    0.247E-01
DAV:   6    -0.188717341830E+03    0.81452E-04   -0.91778E-04 11872   0.281E-01    0.124E-01
DAV:   7    -0.188717345018E+03   -0.31879E-05   -0.12674E-04 12312   0.113E-01    0.710E-02
DAV:   8    -0.188717341664E+03    0.33537E-05   -0.17725E-05  7536   0.487E-02
   1 F= -.18871734E+03 E0= -.18871734E+03  d E =-.960043E-19

O, as DFT relaxed it:
C2/m; a 5.628, b 3.272, c 4.215, α 90.0, β 121.6, γ 90.0
O 4i 0.521 0.500 0.156
O–O contacts of 1.21 Å.

The relaxation of O on the coarser k-mesh, printed by the script:
step  energy/eV  volume/Å³  force/(eV/Å)  pressure/GPa  cycles
   1    -11.602     37.096        1.6861          -3.3      19
   2   -11.6032     36.359        1.6812        -3.323      12
   3   -11.6108     32.084        1.4125         -2.62      13
   4  -11.61164     31.813        1.3278         3.004      12
   5  -11.62405     36.474        0.3525        -0.935      14
   6  -11.62739     34.811        0.1658        -0.515      12
   7  -11.62689     31.366        0.0635          0.44      13
   8  -11.63092     33.064        0.2554        -0.515      13
   9  -11.63252     32.194          0.31        -0.506      11
  10  -11.63317      32.34        0.2846         0.635      12
  11  -11.63546     32.888        0.1296        -0.302      12
  12  -11.63578     32.996        0.1049        -0.259      11
  13  -11.63597     33.188        0.0408        -0.013      12
  14  -11.63599     33.132        0.0681        -0.212      12
  15  -11.63602     33.067        0.0033        -0.077      12

VASP's OSZICAR for O, on the final 13×12×9 k-mesh:
       N       E                     dE             d eps       ncg     rms          rms(c)
DAV:   1     0.924235187546E+02    0.92424E+02   -0.59968E+03 53452   0.733E+02
DAV:   2    -0.907791549631E+01   -0.10150E+03   -0.86574E+02 66642   0.289E+02
DAV:   3    -0.157691580353E+02   -0.66912E+01   -0.65895E+01 77135   0.691E+01
DAV:   4    -0.158821616989E+02   -0.11300E+00   -0.11291E+00 70098   0.115E+01
DAV:   5    -0.158847937027E+02   -0.26320E-02   -0.26316E-02 74327   0.192E+00
DAV:   6    -0.158848735420E+02   -0.79839E-04   -0.79832E-04 71868   0.349E-01    0.607E+00
DAV:   7    -0.115517171239E+02    0.43332E+01   -0.76151E-01 62070   0.124E+01    0.411E+00
DAV:   8    -0.116418191329E+02   -0.90102E-01   -0.29687E-01 72993   0.553E+00    0.193E+00
DAV:   9    -0.116138669820E+02    0.27952E-01   -0.87754E-02 82262   0.281E+00    0.983E-01
DAV:  10    -0.116348087841E+02   -0.20942E-01   -0.29323E-02 63256   0.196E+00    0.320E-01
DAV:  11    -0.116356508221E+02   -0.84204E-03   -0.21245E-03 70067   0.524E-01    0.127E-01
DAV:  12    -0.116357506184E+02   -0.99796E-04   -0.32597E-04 62289   0.226E-01    0.687E-02
DAV:  13    -0.116358714025E+02   -0.12078E-03   -0.10593E-04 60684   0.107E-01    0.123E-02
DAV:  14    -0.116358758479E+02   -0.44454E-05   -0.63748E-06 76452   0.201E-02    0.783E-03
DAV:  15    -0.116358775286E+02   -0.16807E-05   -0.58867E-06 61994   0.245E-02    0.395E-03
DAV:  16    -0.116358774535E+02    0.75158E-07   -0.82432E-07 63200   0.829E-03
   1 F= -.11635877E+02 E0= -.11635877E+02  d E =-.857000E-19  mag=     2.0000

The lowest states of the two searches for CaO4, in the potential:
group  atoms  Å³/atom  meV/atom
P1        20    14.69       0.0
P1        20    14.89       0.7
Aem2      10    14.65       1.1
P1        20    14.96       1.4
P1        20    15.43       8.0
P1        60    16.02      11.2
P1        20    15.24      11.2
P1        30    16.33      11.6
P1        30    16.19      16.1
P1        20    15.91      28.3
C2/m       5    14.84      28.7
P1        10    15.38      29.5

The lowest of them:
P1; a 3.231, b 6.469, c 14.285, α 98.2, β 96.1, γ 90.0
Ca 0.548 0.840 0.866
Ca 0.157 0.163 0.097
Ca 0.158 0.663 0.098
Ca 0.548 0.339 0.865
O 0.261 0.715 0.324
O 0.438 0.288 0.639
O 0.072 0.106 0.915
O 0.634 0.897 0.048
O 0.915 0.869 0.607
O 0.831 0.210 0.439
O 0.020 0.571 0.806
O 0.685 0.432 0.157
O 0.020 0.071 0.807
O 0.685 0.932 0.156
O 0.291 0.551 0.355
O 0.409 0.453 0.608
O 0.783 0.134 0.356
O 0.864 0.794 0.524
O 0.634 0.398 0.048
O 0.071 0.605 0.914
Ca has 9 O at 2.39–2.58 Å; O–O contacts of 1.21–1.52 Å.

The lowest states of the two searches for CaO5, in the potential:
group  atoms  Å³/atom  meV/atom
P1        48    16.97       0.0
P1        48    16.90       3.7
P1        48    17.06       4.6
P1        48    16.94       5.7
P1        24    16.02      10.4
P1        24    16.19      10.5
P1        48    16.64      14.9
P1        24    16.60      14.9
P1        48    16.84      15.7
P1        24    17.18      17.3
P1        48    17.05      45.2
P1        48    16.95      46.8

The lowest of them:
P1; a 6.484, b 7.242, c 19.530, α 82.7, β 86.6, γ 63.6
Ca 0.550 0.599 0.042
Ca 0.177 0.904 0.881
Ca 0.799 0.106 0.027
Ca 0.426 0.402 0.895
Ca 0.048 0.604 0.041
Ca 0.674 0.908 0.881
Ca 0.299 0.101 0.043
Ca 0.926 0.407 0.880
O 0.553 0.648 0.915
O 0.392 0.437 0.263
O 0.684 0.309 0.412
O 0.390 0.366 0.562
O 0.772 0.145 0.389
O 0.290 0.520 0.591
O 0.423 0.358 0.025
O 0.396 0.472 0.201
O 0.802 0.150 0.897
O 0.043 0.680 0.837
O 0.552 0.657 0.837
O 0.423 0.913 0.235
O 0.228 0.720 0.435
O 0.846 0.950 0.544
O 0.236 0.740 0.373
O 0.849 0.942 0.606
O 0.047 0.042 0.732
O 0.816 0.051 0.207
O 0.179 0.862 0.007
O 0.180 0.827 0.085
O 0.046 0.646 0.915
O 0.905 0.391 0.272
O 0.192 0.311 0.408
O 0.897 0.368 0.549
O 0.277 0.147 0.384
O 0.793 0.525 0.576
O 0.927 0.365 0.007
O 0.872 0.507 0.219
O 0.298 0.143 0.915
O 0.923 0.336 0.085
O 0.997 0.217 0.707
O 0.955 0.889 0.235
O 0.729 0.724 0.427
O 0.351 0.951 0.539
O 0.735 0.746 0.365
O 0.353 0.934 0.601
O 0.302 0.173 0.837
O 0.316 0.069 0.197
O 0.672 0.860 0.007
O 0.674 0.850 0.085
Ca has 8 O at 2.30–2.61 Å; O–O contacts of 1.21–1.52 Å.

The lowest states of the two searches for CaO6, in the potential:
group  atoms  Å³/atom  meV/atom
P1        14    15.42       0.0
P2/m      14    15.72      19.2
P1        28    15.83      19.6
P1        56    15.86      19.6
P1        28    15.89      19.8
P1        14    15.96      19.9
P1        14    16.03      20.0
P1        14    16.04      20.0
P1        28    15.66      20.1
P1        28    16.07      20.3
P1        14    16.09      20.4
P1        14    16.00      20.4

The lowest of them:
P1; a 3.235, b 3.237, c 20.627, α 89.0, β 89.0, γ 90.0
Ca 0.419 0.765 0.255
Ca 0.902 0.248 0.413
O 0.933 0.183 0.567
O 0.398 0.744 0.453
O 0.803 0.305 0.618
O 0.406 0.751 0.380
O 0.291 0.802 0.725
O 0.849 0.172 0.887
O 0.900 0.265 0.942
O 0.391 0.686 0.779
O 0.361 0.714 0.050
O 0.923 0.269 0.215
O 0.480 0.833 0.102
O 0.916 0.262 0.289
Ca has 9 O at 2.39–2.57 Å; O–O contacts of 1.21–1.52 Å.

The lowest states of the two searches for Ca3GeO6, in the potential:
group  atoms  Å³/atom  meV/atom
P21/m     20    12.84       0.0
Pmn21     20    12.85       0.2
P-1       20    13.62       6.1
P1        40    13.56      15.4
Cmcm      20    13.49      17.2
Cmcm      20    13.49      17.2
P1        40    13.61      18.0
C2/c      20    13.36      22.9
P-1       40    13.73      26.8
P-1       40    13.75      28.8
P1        20    13.72      29.9
P1        20    13.52      32.7

The lowest of them:
P21/m; a 4.726, b 7.314, c 7.428, α 90.0, β 90.6, γ 90.0
Ca 4f 0.752 0.488 0.337
Ca 2e 0.762 0.250 0.840
Ge 2e 0.312 0.250 0.126
O 2e 0.416 0.750 0.462
O 2e 0.313 0.750 0.861
O 2e 0.907 0.250 0.534
O 4f 0.223 0.451 0.237
O 2e 0.251 0.250 0.888
Ca has 7 or 8 O at 2.26–2.68 Å; Ge has 4 O at 1.74–1.78 Å; O–O contacts of 1.53 Å.

The lowest states of the two searches for Ca3GeO9, in the potential:
group  atoms  Å³/atom  meV/atom
P1        26    13.22       0.0
P1        26    13.32       2.0
P1        26    13.17       2.1
P1        26    13.43       3.8
P21       26    13.84       4.6
P21       52    13.86       4.6
P1        52    13.19       5.8
P1        26    13.44       6.2
P1        52    13.05       6.3
P1        52    13.12       6.3
P1        26    12.89       8.7
P1        26    13.13       8.7

The lowest of them:
P1; a 5.955, b 7.082, c 8.573, α 83.9, β 77.3, γ 77.5
Ca 0.274 0.970 0.847
Ca 0.930 0.399 0.286
Ca 0.756 0.975 0.160
Ca 0.098 0.524 0.710
Ca 0.259 0.794 0.385
Ca 0.791 0.132 0.612
Ge 0.358 0.246 0.452
Ge 0.676 0.683 0.550
O 0.036 0.670 0.099
O 0.919 0.254 0.932
O 0.162 0.120 0.402
O 0.798 0.442 0.595
O 0.881 0.808 0.589
O 0.235 0.486 0.408
O 0.359 0.215 0.659
O 0.678 0.714 0.344
O 0.378 0.753 0.640
O 0.654 0.183 0.359
O 0.116 0.682 0.942
O 0.443 0.359 0.933
O 0.582 0.700 0.045
O 0.040 0.177 0.064
O 0.657 0.712 0.891
O 0.437 0.339 0.075
O 0.866 0.081 0.877
O 0.426 0.875 0.096
Ca has 6 to 8 O at 2.20–2.86 Å (uncounted ones from 2.76); Ge has 4 O at 1.73–1.77 Å; O–O contacts of 1.20–1.48 Å.

The lowest states of the two searches for Ca5Ge2O10, in the potential:
group  atoms  Å³/atom  meV/atom
P-1       17    13.34       0.0
P-1       17    13.34       0.0
C2        17    13.27      27.8
P-1       34    14.42      31.3
P-1       34    14.42      31.3
P1        17    13.44      33.5
P1        17    13.79      34.7
P1        17    13.78      34.8
P1        34    13.45      36.1
P1        17    13.89      37.9
P1        17    13.89      37.9
P1        34    13.55      39.1

The lowest of them:
P-1; a 5.881, b 6.008, c 6.885, α 106.0, β 96.1, γ 100.5
Ca 1c 0.000 0.500 0.000
Ca 2i 0.118 0.793 0.601
Ca 2i 0.643 0.836 0.842
Ge 2i 0.418 0.297 0.681
O 2i 0.971 0.120 0.036
O 2i 0.411 0.101 0.827
O 2i 0.241 0.108 0.453
O 2i 0.270 0.528 0.767
O 2i 0.711 0.433 0.684
Ca has 6 or 7 O at 2.27–2.54 Å; Ge has 4 O at 1.74–1.77 Å; O–O contacts of 1.50 Å.

The lowest states of the two searches for Ca5Ge2O13, in the potential:
group  atoms  Å³/atom  meV/atom
P1        20    13.71       0.0
P1        40    13.27       0.6
P1        20    13.33       0.7
P1        20    13.54       4.2
P1        40    13.94       4.3
P1        20    13.31       4.6
P1        20    13.14      13.0
P1        20    13.05      13.2
P1        40    13.11      13.6
P1        20    13.75      14.8
P1        40    12.95      17.2
P1        40    13.78      19.4

The lowest of them:
P1; a 5.699, b 6.599, c 8.160, α 110.4, β 100.8, γ 99.2
Ca 0.317 0.784 0.751
Ca 0.883 0.043 0.039
Ca 0.685 0.503 0.470
Ca 0.878 0.072 0.580
Ca 0.487 0.421 0.012
Ge 0.401 0.960 0.163
Ge 0.107 0.640 0.289
O 0.069 0.396 0.844
O 0.639 0.051 0.775
O 0.113 0.847 0.193
O 0.284 0.088 0.019
O 0.250 0.382 0.571
O 0.855 0.413 0.176
O 0.393 0.583 0.294
O 0.977 0.500 0.743
O 0.315 0.284 0.684
O 0.043 0.762 0.498
O 0.535 0.776 0.023
O 0.730 0.839 0.727
O 0.622 0.129 0.360
Ca has 6 or 7 O at 2.24–2.67 Å (uncounted ones from 2.74); Ge has 4 O at 1.72–1.80 Å; O–O contacts of 1.33–1.52 Å.

The lowest states of the two searches for Ca2GeO6, in the potential:
group  atoms  Å³/atom  meV/atom
C2/m      18    12.37       0.0
C2/m      18    12.36       0.7
C2        18    13.40       5.1
P-1       18    13.72       5.5
P-1       18    13.71       5.5
P-1       18    13.34       5.6
P-1       18    13.34       5.6
Pc        18    13.33       6.9
C2/m      18    12.39       8.3
P-1       18    12.84       9.8
P-1       18    12.83       9.8
P21       18    13.58      24.5

The lowest of them:
C2/m; a 16.097, b 3.851, c 7.227, α 90.0, β 96.5, γ 90.0
Ca 4i 0.133 0.500 0.913
Ca 4i 0.060 0.000 0.294
Ge 4i 0.233 0.500 0.341
O 4i 0.202 0.000 0.831
O 8j 0.059 0.327 0.588
O 4i 0.130 0.500 0.237
O 4i 0.041 0.000 0.959
O 4i 0.232 0.000 0.407
Ca has 7 or 8 O at 2.30–2.60 Å; Ge has 5 O at 1.72–1.98 Å; O–O contacts of 1.33–1.51 Å.

The lowest states of the two searches for CaKrO3, in the potential:
group  atoms  Å³/atom  meV/atom
P1        60    20.94       0.0
P1        60    20.73       0.4
P1        60    20.87       0.5
P1        60    21.04       0.6
P1        40    21.58       0.7
P1        40    21.60       0.8
P1        60    21.13       0.8
P1        60    20.93       0.9
P1        40    21.64       0.9
P1        60    21.32       1.0
P1        60    21.38       1.0
P1        60    21.36       1.1

The lowest of them:
P1; a 6.466, b 9.694, c 20.105, α 91.7, β 94.0, γ 90.0
Ca 0.146 0.975 0.539
Ca 0.361 0.798 0.375
Ca 0.146 0.641 0.538
Ca 0.361 0.465 0.376
Ca 0.646 0.975 0.539
Ca 0.361 0.131 0.376
Ca 0.861 0.798 0.376
Ca 0.646 0.642 0.539
Ca 0.861 0.465 0.376
Ca 0.646 0.308 0.538
Ca 0.146 0.308 0.539
Ca 0.861 0.131 0.375
Kr 0.325 0.794 0.195
Kr 0.182 0.883 0.730
Kr 0.324 0.374 0.189
Kr 0.277 0.597 0.860
Kr 0.180 0.333 0.715
Kr 0.264 0.166 0.884
Kr 0.682 0.090 0.731
Kr 0.824 0.565 0.188
Kr 0.803 0.824 0.890
Kr 0.818 0.119 0.196
Kr 0.682 0.643 0.717
Kr 0.770 0.392 0.860
O 0.404 0.811 0.580
O 0.102 0.962 0.335
O 0.011 0.542 0.019
O 0.118 0.967 0.410
O 0.710 0.825 0.077
O 0.389 0.806 0.504
O 0.405 0.477 0.580
O 0.101 0.629 0.335
O 0.291 0.072 0.097
O 0.119 0.634 0.411
O 0.989 0.421 0.029
O 0.388 0.473 0.504
O 0.405 0.144 0.580
O 0.102 0.296 0.335
O 0.348 0.878 0.971
O 0.118 0.300 0.411
O 0.181 0.133 0.057
O 0.388 0.139 0.504
O 0.905 0.811 0.580
O 0.602 0.962 0.335
O 0.518 0.528 0.029
O 0.618 0.967 0.411
O 0.277 0.798 0.008
O 0.888 0.806 0.504
O 0.905 0.477 0.580
O 0.602 0.629 0.335
O 0.771 0.139 0.973
O 0.618 0.634 0.411
O 0.473 0.412 0.010
O 0.889 0.473 0.504
O 0.904 0.144 0.580
O 0.601 0.296 0.335
O 0.892 0.851 0.074
O 0.619 0.300 0.411
O 0.678 0.127 0.023
O 0.889 0.139 0.504
Ca has 9 O at 2.38–2.59 Å; O–O contacts of 1.21–1.52 Å.

The lowest states of the two searches for KrO2, in the potential:
group  atoms  Å³/atom  meV/atom
P-1       18    26.52       0.0
P1        18    26.67       0.2
P1        18    26.64       0.3
P1        12    26.46       1.1
P1        24    26.58       1.1
P1        48    26.61       1.1
P1        24    26.61       1.4
P1        18    26.50       1.4
P1        24    26.72       1.6
P1        18    26.56       1.8
P-1       18    26.64       2.0
P1        12    26.65       2.1

The lowest of them:
P1; a 5.445, b 5.481, c 16.255, α 80.3, β 86.5, γ 90.0
Kr 0.776 0.664 0.507
Kr 0.276 0.166 0.508
Kr 0.810 0.252 0.324
Kr 0.309 0.762 0.325
Kr 0.243 0.578 0.691
Kr 0.743 0.069 0.690
O 0.818 0.778 0.173
O 0.233 0.051 0.842
O 0.583 0.556 0.877
O 0.469 0.273 0.138
O 0.598 0.990 0.988
O 0.453 0.840 0.026
O 0.098 0.357 0.988
O 0.954 0.471 0.027
O 0.969 0.928 0.138
O 0.083 0.900 0.876
O 0.733 0.442 0.842
O 0.318 0.387 0.173
O–O contacts of 1.21 Å.
